# The study of a defect for S1: Ba2Ge3Br16

Its self-consistent runs, the preliminary ones and those for corrections included. Energies and band edges depend on the cutoff and k-points, and different programs and functionals share no zero. A gap that is reported also takes in k-points off these meshes
| Program | Functional | Cutoff (eV) | Cell | Å³/atom | k-points | Energy (eV) | Band edges on its mesh (eV) | Pressure (GPa) | Largest force (eV/Å) |
| --- | --- | --- | --- | --- | --- | --- | --- | --- | --- |
| Our DFT code | r2scan+rvv10 | 500 | Ba4Ge6Br32 | 35.648 | 5 | −139035.55380 | 1.5654 4.2330 | −0.094 | 0.0550 |
| Our DFT code | r2scan+rvv10 | 500 | Ba4Ge6Br32 | 35.489 | 5 | −139035.55883 | 1.6224 4.2762 | −0.002 | 0.0023 |
| Our DFT code | r2scan+rvv10 | 500 | Ba4Ge6Br32 | 35.489 | 18 | −139035.55918 | 1.6223 4.2762 | −0.002 | 0.0023 |
| Our DFT code | r2scan (the frozen core as stored) | 500 | Ba4Ge6Br32 | 35.489 | 5 | −139096.68225 | 1.6334 4.2952 | 0.605 | 0.0333 |
| Our DFT code | r2scan (the frozen core as stored) | 500 | Ba4Ge6Br32 | 35.489 | 18 | −139096.68257 | 1.6333 4.2952 | 0.605 | 0.0332 |
| Our DFT code | r2scan (the frozen core as stored) | 500 | Ba4Ge6Br32 | 35.489 | 18 | −139096.68257 | 1.6333 4.2952 |  |  |
| Our DFT code | hse06 (the frozen core as stored) | 500 | Ba4Ge6Br32 | 35.489 | 3 | −138760.45184 | 1.2234 4.6127 |  |  |
| Our DFT code | r2scan (the frozen core as stored) | 500 | Ba4Ge6Br32 | 35.489 | 10 | −139096.68254 | 1.6333 4.2952 | 0.605 | 0.0333 |
| VASP | r2scan | 330 | Ba4Ge6Br32 | 35.489 | 10 | −662.75387 |  | 0.746 | 0.0633 |
| VASP | r2scan+rvv10 | 330 | Ba4Ge6Br32 | 35.489 | 10 | −654.21492 |  | 0.226 | 0.0693 |
| Our DFT code | r2scan | 500 | Ba4Ge6Br32 | 35.489 | 5 | −139096.66859 | 1.6384 4.3044 | 0.626 | 0.0257 |
| Our DFT code | r2scan | 500 | Ba4Ge6Br32 | 35.489 | 18 | −139096.66890 | 1.6383 4.3044 | 0.626 | 0.0257 |
| Our DFT code | r2scan | 500 | Ba4Ge6Br32 | 35.489 | 5 | −139096.66859 | 1.6384 4.3044 |  |  |
| Our DFT code | r2scan | 500 | Ba4Ge6Br32 | 35.489 | 7 | −139096.66882 | 1.6384 4.3044 |  |  |
| VASP | r2scan+rvv10 | 330 | Ba1 | 65.100 | 47 | −26.19118 |  | −0.196 | 0.0000 |
| VASP | r2scan+rvv10 | 330 | Ge2 | 22.843 | 47 | −27.56867 |  | −0.313 | 0.0000 |
| VASP | r2scan+rvv10 | 330 | La4 | 37.294 | 48 | −118.17037 |  | −0.641 | 0.0000 |
| Our DFT code | r2scan+rvv10 (spin) | 500 | Ba4Br8 | 34.482 | 10 | −46211.50152 | 3.5976 8.3477 | −0.726 | 0.0301 |
| Our DFT code | r2scan+rvv10 | 500 | Ba4Br8 | 33.780 | 8 | −46211.52638 | 3.8240 8.5421 | −0.127 | 0.0270 |
| Our DFT code | r2scan+rvv10 | 500 | Ba4Br8 | 33.780 | 28 | −46211.52683 | 3.8240 8.5421 | −0.127 | 0.0270 |
| Our DFT code | r2scan+rvv10 (spin) | 500 | Ge8Br32 | 37.024 | 4 | −123767.43095 | −0.1172 3.4239 | −0.392 | 0.0932 |
| Our DFT code | r2scan+rvv10 | 500 | Ge8Br32 | 33.235 | 2 | −123767.75883 | 0.8582 4.3276 | 0.005 | 0.0142 |
| Our DFT code | r2scan+rvv10 | 500 | Ge8Br32 | 33.235 | 6 | −123767.76380 | 0.8580 4.3275 | 0.004 | 0.0143 |
| Our DFT code | r2scan+rvv10 (spin) | 500 | Ge2Br6 | 37.975 | 14 | −25357.25412 | 0.0318 3.1660 | −0.553 | 0.0521 |
| Our DFT code | r2scan+rvv10 | 500 | Ge2Br6 | 34.336 | 10 | −25357.32001 | 0.8631 3.9554 | 0.085 | 0.0371 |
| Our DFT code | r2scan+rvv10 | 500 | Ge2Br6 | 34.357 | 10 | −25357.32108 | 0.8593 3.9377 | 0.004 | 0.0085 |
| Our DFT code | r2scan+rvv10 | 500 | Ge2Br6 | 34.357 | 55 | −25357.32190 | 0.8704 3.9376 | 0.003 | 0.0082 |
| Our DFT code | r2scan+rvv10 (spin) | 500 | La2Br6 | 31.617 | 9 | −29292.34761 | 4.0154 7.6047 | −0.468 | 0.0527 |
| Our DFT code | r2scan+rvv10 | 500 | La2Br6 | 31.295 | 9 | −29292.35632 | 4.1331 7.7421 | −0.203 | 0.0366 |
| Our DFT code | r2scan+rvv10 | 500 | La2Br6 | 31.295 | 25 | −29292.35633 | 4.1331 7.7412 | −0.202 | 0.0366 |

Its other runs
| Program | Run | Functional | Cutoff or basis | Atoms | k-mesh | Charge | Energy (eV) | Levels round the gap (eV) |
| --- | --- | --- | --- | --- | --- | --- | --- | --- |
| VASP | supercell | pbesol | 300 eV | 84 | one point |  | −279.70608 | −0.667 −0.665 1.719 1.743 |
| VASP | supercell | pbesol | 300 eV | 84 | one point | +1 | −284.37630 | −0.773 −0.706 1.828 1.850 |
| VASP | supercell | pbesol | 300 eV | 84 | one point | +1 | −284.37861 | −0.772 −0.698 1.834 1.867 |
| VASP | supercell | pbesol | 300 eV | 84 | one point | +1 | −284.36883 | −0.783 −0.714 1.820 1.868 |
| VASP | supercell | pbesol | 300 eV | 84 | one point | -1 | −281.37136 | 0.265 1.054 1.567 1.593 |
| VASP | supercell | pbesol | 300 eV | 84 | one point | -1 | −281.46950 | −0.178 1.037 1.608 1.642 |
| VASP | supercell | pbesol | 300 eV | 84 | one point | -1 | −281.47653 | −0.118 1.014 1.610 1.635 |
| VASP | supercell | pbesol | 300 eV | 84 | one point | -1 | −281.35166 | 0.278 1.096 1.562 1.588 |
| VASP | supercell | pbesol | 300 eV | 84 | one point | -1 | −281.45426 | −0.199 1.091 1.538 1.629 |
| VASP | supercell | pbesol | 300 eV | 84 | one point | +1 | −284.37566 | −0.747 −0.678 1.831 1.867 |
| VASP | supercell | pbesol | 300 eV | 84 | one point |  | −282.75066 | −0.649 1.262 1.741 1.776; −0.663 −0.615 1.520 1.741 |
| VASP | supercell | pbesol | 300 eV | 84 | one point |  | −282.67940 | −0.393 1.353 1.681 1.723; −0.498 −0.357 1.671 1.684 |
| VASP | supercell | pbesol | 300 eV | 84 | one point |  | −282.74584 | −0.629 1.390 1.713 1.727; −0.643 −0.589 1.639 1.714 |
| VASP | supercell | r2scan+rvv10 | 330 eV | 84 | one point |  | −1308.46904 | −0.941 −0.940 1.854 1.890 |
| VASP | supercell | r2scan+rvv10 | 330 eV | 84 | one point | +1 | −1313.33603 | −1.043 −0.971 1.996 2.051 |
| VASP | supercell | r2scan+rvv10 | 330 eV | 84 | one point | -1 | −1310.20131 | 0.313 1.068 1.659 1.695 |
| VASP | supercell | r2scan+rvv10 | 330 eV | 84 | one point |  | −1311.65278 | −0.881 1.241 1.860 1.924; −0.839 −0.808 1.807 1.861 |
| VASP | supercell distorted for a carrier | pbesol | 300 eV | 84 | one point | +1 | −283.61576 | −0.664 −0.604 0.324 1.783 |
| VASP | supercell distorted for a carrier | pbesol | 300 eV | 84 | one point | +1 | −283.63324 | −0.720 −0.653 0.423 1.811 |
| VASP | supercell distorted for a carrier | r2scan+rvv10 | 330 eV | 84 | one point | +1 | −1312.44163 | −0.920 −0.847 0.235 1.940 |
| VASP | supercell distorted for a carrier | r2scan+rvv10 | 330 eV | 84 | one point | +1 | −1312.35177 | −0.943 −0.894 0.235 1.978 |
| VASP | supercell | pbesol | 300 eV | 84 | one point | +1 | −284.38383 | −0.758 −0.688 1.831 1.868 |
| VASP | supercell | pbesol | 300 eV | 84 | one point | +1 | −284.38014 | −0.752 −0.679 1.828 1.862 |
| VASP | supercell | pbesol | 300 eV | 84 | one point |  | −279.70156 | −0.651 −0.650 1.714 1.738 |
